# The filling of voids for F3-1: Hf8GaMo4

Its self-consistent runs, the preliminary ones and those for corrections included. Energies and band edges depend on the cutoff and k-points, and different programs and functionals share no zero
| Program | Functional | Cutoff (eV) | Cell | Å³/atom | k-points | Energy (eV) | Pressure (GPa) | Largest force (eV/Å) |
| --- | --- | --- | --- | --- | --- | --- | --- | --- |
| VASP | r2scan+rvv10 (spin) | 500 | Hf8Mo4Ga1 | 19.238 | 10 | −499.29183 |  | 0.0912 |
| VASP | r2scan+rvv10 | 600 | Hf8Mo4Ga1 | 19.213 | 12 | −499.34006 | −0.031 | 0.0300 |
| VASP | r2scan+rvv10 (spin) | 500 | Hf8Mo4Ga1H2 | 16.918 | 10 | −507.82080 |  | 0.3817 |
| VASP | r2scan+rvv10 | 600 | Hf8Mo4Ga1H2 | 16.973 | 12 | −507.88163 | 0.002 | 0.0172 |
| VASP | r2scan+rvv10 (spin) | 500 | Hf8Mo4Ga1H2 | 16.917 | 10 | −507.79937 |  | 0.4244 |
| VASP | r2scan+rvv10 | 600 | Hf8Mo4Ga1H2 | 16.958 | 12 | −507.86171 | −0.010 | 0.0369 |
| VASP | r2scan+rvv10 (spin) | 500 | Hf8Mo4Ga1H2 | 16.973 | 10 | −507.85023 |  | 0.1500 |
| VASP | r2scan+rvv10 | 600 | Hf8Mo4Ga1H2 | 16.971 | 34 | −507.90597 | 0.025 | 0.0197 |
| VASP | r2scan+rvv10 (spin) | 500 | Hf8Mo4Ga1H2 | 16.971 | 34 | −507.82371 |  | 0.0211 |
| VASP | r2scan+rvv10 | 500 | Hf8Mo4Ga1H2 | 16.971 | 34 | −507.82372 |  | 0.0191 |
| VASP | r2scan+rvv10 | 600 | Hf8Mo4Ga1H2 | 16.971 | 55 | −507.88841 | 0.083 | 0.0361 |
| VASP | r2scan+rvv10 (spin) | 500 | Hf2H2 | 12.379 | 18 | −103.66722 |  | 0.0000 |
| VASP | r2scan+rvv10 | 600 | Hf2H2 | 12.187 | 24 | −103.67423 | 0.265 | 0.0000 |
| VASP | r2scan+rvv10 (spin) | 500 | Hf2H2 | 12.187 | 60 | −103.67158 |  | 0.0000 |
| VASP | r2scan+rvv10 | 500 | Hf2H2 | 12.187 | 60 | −103.67158 |  | 0.0000 |
| VASP | r2scan+rvv10 | 600 | Hf2H2 | 12.187 | 220 | −103.69271 | 0.494 | 0.0000 |
| VASP | r2scan+rvv10 | 600 | Hf2H2 | 12.255 | 220 | −103.69930 | −0.158 | 0.0000 |
| VASP | r2scan+rvv10 (spin) | 500 | Hf2Mo4 | 17.834 | 8 | −202.64188 |  | 0.0000 |
| VASP | r2scan+rvv10 | 600 | Hf2Mo4 | 17.786 | 8 | −202.68257 | 0.049 | 0.0000 |
| VASP | r2scan+rvv10 (spin) | 500 | Hf2Mo4 | 17.786 | 16 | −202.53816 |  | 0.0000 |
| VASP | r2scan+rvv10 | 500 | Hf2Mo4 | 17.786 | 16 | −202.53817 |  | 0.0000 |
| VASP | r2scan+rvv10 | 600 | Hf2Mo4 | 17.786 | 22 | −202.56406 | −0.095 | 0.0000 |
| VASP | r2scan+rvv10 (spin) | 500 | Hf4Ga2H2 | 14.983 | 9 | −223.90782 |  | 0.0102 |
| VASP | r2scan+rvv10 | 600 | Hf4Ga2H2 | 14.852 | 13 | −223.95107 | 0.017 | 0.0048 |
| VASP | r2scan+rvv10 (spin) | 500 | Hf4Ga2H2 | 14.852 | 27 | −223.95925 |  | 0.0209 |
| VASP | r2scan+rvv10 | 500 | Hf4Ga2H2 | 14.852 | 27 | −223.95926 |  | 0.0213 |
| VASP | r2scan+rvv10 | 600 | Hf4Ga2H2 | 14.852 | 46 | −223.97186 | 0.087 | 0.0003 |
| VASP | r2scan+rvv10 | 600 | Hf4Ga2H2 | 14.864 | 46 | −223.97759 | −0.042 | 0.0119 |
| VASP | r2scan+rvv10 | 600 | Hf8Mo4Ga1H2 | 16.971 | 55 | −507.88843 | 0.141 | 0.0385 |
